# Thermal conductivity of the lattice: Na5SbO, polymorph S8

The nominal charges in Na5SbO are Na +1, Sb -3 and O -2.

Thermal conductivity of the lattice of polymorph S8, from three-phonon and isotope scattering in the learned potential (phono3py, relaxation times, with the terms between branches)
| T (K) | Mean over directions (W/(m K)) | Share from coherence between branches |
| --- | --- | --- |
| 100 | 2.09 | 11% |
| 200 | 1.17 | 27% |
| 300 | 0.902 | 39% |
| 600 | 0.642 | 57% |
| 900 | 0.549 | 67% |

At 300 K, in W/(m K)
| Mean | Error bar | Along a | Along b | Along c | Mean with 30 nm grains |
| --- | --- | --- | --- | --- | --- |
| 0.90 | ±0.19 | 0.825 | 0.859 | 1.06 | 0.730 |

Sources of the error bar of S8, added in quadrature
| Source | Arithmetic | Change (W/(m K)) |
| --- | --- | --- |
| Mesh, carried on to an endless one | (0.902 − 0.848)/(∛(192/90) − 1) | 0.188 |
| Range of the constants | 0.858 − 0.848 | 0.010 |

Diffusivity κ/C and effusivity √(κC) of S8, from the mean conductivity and the harmonic heat capacity
| T (K) | κ (W/(m K)) | C (MJ/(m³ K)) | Diffusivity (mm²/s) | Effusivity (W √s/(m² K)) |
| --- | --- | --- | --- | --- |
| 100 | 2.09 | 1.19 | 1.75 | 1580 |
| 300 | 0.902 | 1.80 | 0.501 | 1270 |
| 600 | 0.642 | 1.89 | 0.339 | 1100 |

The modes of S8 at 300 K, with medians weighted by the heat carried as particles
| Median frequency (THz) | Speed (km/s) | Lifetime (ps) | Mean free path (nm) |
| --- | --- | --- | --- |
| 1.1 | 2.00 | 5.4 | 12 |

Anharmonicity of S8
| T (K) | Width ÷ frequency, capped at 100%, mean by heat capacity | Heat capacity in overdamped modes | Anharmonic share of the rms force |
| --- | --- | --- | --- |
| 100 | 1.6% | 0.0% | 24% |
| 300 | 5.4% | 0.0% | 35% |
| 600 | 11.0% | 0.0% | 46% |

Limits and warnings
The bar is the mean's alone, and covers the mesh and the range of the third-order constants, but those constants weren't tested against DFT for S8. It doesn't cover the harmonic supercell's size, four-phonon scattering, the shift of frequencies with temperature or defects, which may matter more.
A screw axis or glide plane pairs bands on the zone's faces. Where the mesh has points there, their heat can be counted as coherence, so that share may be too high and the particle part too low. The total is hardly affected, but the figures for grains and free paths rest on the particle part.
In S8 46% of the rms force at 600 K isn't harmonic, so its values at that temperature and above are rough.
No separate long-range electric term is added to the phonons, so the splitting of longitudinal from transverse optical modes is missing at Γ and rough near it.
The values are for a perfect crystal, and assume that the phase survives at each temperature.

Wall time and hardware
The test of anharmonicity, the third-order constants and phono3py's three runs, in the learned potential, for S8 (28 atoms in the cell): 412 s on one H100 and 20 CPU cores, both shared with up to five other calculations.


The mesh misses the longest sound waves, which its part of the bar doesn't cover. In other structures that left the conductivity
  too low as a rule, most of all when cold.

By direction the mesh's error is larger. At 300 K, the run with sampled wave vectors gives 1.02 ± 0.05, 0.891 ± 0.023 and 1.32 ±
  0.05 W/(m K) along a, b and c of S8, against 0.825, 0.859 and 1.06.